# A pull to the peak of the stress for F2-1: Y12ZnSn4

Its self-consistent runs, the preliminary ones and those for corrections included. Energies and band edges depend on the cutoff and k-points, and different programs and functionals share no zero
| Program | Functional | Cutoff (eV) | Cell | Å³/atom | k-points | Energy (eV) | Pressure (GPa) | Largest force (eV/Å) |
| --- | --- | --- | --- | --- | --- | --- | --- | --- |
| Our DFT code | r2scan+rvv10 | 500 | Y24Zn2Sn8 | 29.112 | 15 | −147559.11690 | 0.002 | 0.0034 |
| Our DFT code | r2scan+rvv10 | 500 | Y24Zn2Sn8 | 29.112 | 32 | −147559.11318 | 0.004 | 0.0055 |
| Our DFT code | r2scan+rvv10 | 500 | Y24Zn2Sn8 | 29.239 | 24 | −147559.08889 | −0.217 | 0.0004 |
| Our DFT code | r2scan+rvv10 | 500 | Y24Zn2Sn8 | 29.578 | 24 | −147559.05614 | −0.853 | 0.0008 |
| Our DFT code | r2scan+rvv10 | 500 | Y24Zn2Sn8 | 29.477 | 24 | −147559.07215 | −0.632 | 0.0018 |
| Our DFT code | r2scan+rvv10 | 500 | Y24Zn2Sn8 | 29.237 | 24 | −147559.07583 | −0.217 | 0.0009 |
| Our DFT code | r2scan+rvv10 | 500 | Y24Zn2Sn8 | 29.253 | 24 | −147559.08951 | −0.239 | 0.0015 |
| Our DFT code | r2scan+rvv10 | 500 | Y24Zn2Sn8 | 29.659 | 24 | −147558.78613 | −0.857 | 0.0006 |
| Our DFT code | r2scan+rvv10 | 500 | Y24Zn2Sn8 | 29.630 | 24 | −147558.78800 | −0.813 | 0.0009 |
| Our DFT code | r2scan+rvv10 | 500 | Y24Zn2Sn8 | 29.620 | 24 | −147558.78801 | −0.796 | 0.0015 |
| Our DFT code | r2scan+rvv10 | 500 | Y24Zn2Sn8 | 30.069 | 24 | −147558.09810 | −1.353 | 0.0013 |
| Our DFT code | r2scan+rvv10 | 500 | Y24Zn2Sn8 | 29.866 | 24 | −147558.11394 | −0.962 | 0.0017 |
| Our DFT code | r2scan+rvv10 | 500 | Y24Zn2Sn8 | 29.905 | 24 | −147558.11462 | −1.046 | 0.0020 |
| Our DFT code | r2scan+rvv10 | 500 | Y24Zn2Sn8 | 30.132 | 24 | −147557.26756 | −1.115 | 0.0029 |
| Our DFT code | r2scan+rvv10 | 500 | Y24Zn2Sn8 | 30.265 | 24 | −147557.28811 | −1.378 | 0.0026 |
| Our DFT code | r2scan+rvv10 | 500 | Y24Zn2Sn8 | 30.579 | 24 | −147556.25387 | −1.606 | 0.0070 |
| Our DFT code | r2scan+rvv10 | 500 | Y24Zn2Sn8 | 30.611 | 24 | −147556.25373 | −1.668 | 0.0115 |
| Our DFT code | r2scan+rvv10 | 500 | Y24Zn2Sn8 | 30.912 | 24 | −147555.06738 | −1.812 | 0.0050 |
| Our DFT code | r2scan+rvv10 | 500 | Y24Zn2Sn8 | 30.947 | 24 | −147555.06736 | −1.869 | 0.0066 |
| Our DFT code | r2scan+rvv10 | 500 | Y24Zn2Sn8 | 31.242 | 24 | −147553.81306 | −2.023 | 0.0037 |
| Our DFT code | r2scan+rvv10 | 500 | Y24Zn2Sn8 | 31.208 | 24 | −147553.81749 | −2.016 | 0.0049 |
| Our DFT code | r2scan+rvv10 | 500 | Y24Zn2Sn8 | 31.069 | 24 | −147553.82123 | −1.929 | 0.0093 |
| Our DFT code | r2scan+rvv10 | 500 | Y24Zn2Sn8 | 31.010 | 24 | −147553.82114 | −1.876 | 0.0068 |
| Our DFT code | r2scan+rvv10 | 500 | Y24Zn2Sn8 | 31.007 | 24 | −147552.91850 | −2.473 | 0.0030 |
| Our DFT code | r2scan+rvv10 | 500 | Y24Zn2Sn8 | 30.164 | 24 | −147553.44044 | −1.658 | 0.0076 |
| Our DFT code | r2scan+rvv10 | 500 | Y24Zn2Sn8 | 29.372 | 24 | −147554.00954 | −0.561 | 0.0077 |
| Our DFT code | r2scan+rvv10 | 500 | Y24Zn2Sn8 | 29.273 | 24 | −147554.00671 | −0.438 | 0.0062 |
| Our DFT code | r2scan+rvv10 | 500 | Y24Zn2Sn8 | 29.418 | 24 | −147554.01945 | −0.661 | 0.0027 |
| Our DFT code | r2scan+rvv10 | 500 | Y24Zn2Sn8 | 29.427 | 24 | −147554.01946 | −0.677 | 0.0037 |
| Our DFT code | r2scan+rvv10 | 500 | Y24Zn2Sn8 | 30.784 | 24 | −147555.67418 | −1.780 | 0.0051 |
| Our DFT code | r2scan+rvv10 | 500 | Y24Zn2Sn8 | 30.867 | 24 | −147555.37334 | −1.823 | 0.0102 |
